# More states and competing phases in DFT: Ba12Zr2Ti2Si3Ge3Pb2O36

DFT here is VASP in r²SCAN+rVV10.

Ba2ZrGeO6, as DFT relaxed it:
Fm-3m; a 8.070, b 8.070, c 8.070, α 90.0, β 90.0, γ 90.0
Ba 8c 0.250 0.750 0.750
Zr 4a 0.000 0.000 0.000
Ge 4b 0.500 0.000 0.000
O 24e 0.739 0.000 0.000
Ba has 12 O at 2.85 Å; Zr has 6 O at 2.10 Å; Ge has 6 O at 1.93 Å.

The relaxation of Ba2ZrGeO6 on the coarser k-mesh, printed by the script:
step   energy/eV  volume/Å³  force/(eV/Å)  pressure/GPa  cycles
   1  -158.10249    129.813        0.0022         2.288       8
   2  -158.11386    131.381         0.002         0.063      12

VASP's OSZICAR for Ba2ZrGeO6, on the final 5×5×5 k-mesh:
       N       E                     dE             d eps       ncg     rms          rms(c)
DAV:   1    -0.158130576036E+03   -0.15813E+03   -0.31511E+00  1968   0.140E+01    0.149E+00
DAV:   2    -0.158117486335E+03    0.13090E-01   -0.18084E-01  2432   0.486E+00    0.149E+00
DAV:   3    -0.158114780678E+03    0.27057E-02   -0.15681E-02  2000   0.744E-01    0.102E+00
DAV:   4    -0.158114588374E+03    0.19230E-03   -0.64913E-03  2160   0.639E-01    0.227E-01
DAV:   5    -0.158114588465E+03   -0.90934E-07   -0.73619E-04  2320   0.193E-01    0.549E-02
DAV:   6    -0.158114578573E+03    0.98922E-05   -0.11001E-04  2416   0.816E-02    0.351E-02
DAV:   7    -0.158114582505E+03   -0.39319E-05   -0.16848E-05  2000   0.300E-02    0.113E-02
DAV:   8    -0.158114582687E+03   -0.18220E-06   -0.12035E-06  1120   0.131E-02
   1 F= -.15811458E+03 E0= -.15811458E+03  d E =-.689298E-13

BaGe2O5, as DFT relaxed it:
Cmce; a 5.538, b 9.857, c 14.252, α 90.0, β 90.0, γ 90.0
Ba 8f 0.000 0.336 0.080
Ge 8f 0.000 0.003 0.140
Ge 8f 0.500 0.171 0.182
O 16g 0.243 0.410 0.907
O 8e 0.750 0.246 0.250
O 8f 0.000 0.003 0.262
O 8f 0.000 0.331 0.400
Ba has 12 O at 2.78–3.05 Å; Ge has 4 or 6 O at 1.73–2.02 Å.

The relaxation of BaGe2O5 on the coarser k-mesh, printed by the script:
step   energy/eV  volume/Å³  force/(eV/Å)  pressure/GPa  cycles
   1    -405.939    394.661        0.1923        -0.636      13
   2  -405.99236    389.514        0.0447         0.017      13
   3  -405.99318    389.034        0.0159         0.006      12

VASP's OSZICAR for BaGe2O5, on the final 5×5×2 k-mesh:
       N       E                     dE             d eps       ncg     rms          rms(c)
DAV:   1    -0.405983039537E+03   -0.40598E+03   -0.78102E+00  9296   0.248E+01    0.341E+00
DAV:   2    -0.405988062690E+03   -0.50232E-02   -0.10776E+00 11640   0.139E+01    0.332E+00
DAV:   3    -0.406019136358E+03   -0.31074E-01   -0.41819E-01 10160   0.395E+00    0.242E+00
DAV:   4    -0.406021873262E+03   -0.27369E-02   -0.39292E-02 11952   0.131E+00    0.170E+00
DAV:   5    -0.406021114027E+03    0.75924E-03   -0.27667E-02 10248   0.141E+00    0.768E-01
DAV:   6    -0.406021138696E+03   -0.24668E-04   -0.47932E-03 10256   0.773E-01    0.358E-01
DAV:   7    -0.406021256018E+03   -0.11732E-03   -0.14398E-03 12136   0.308E-01    0.172E-01
DAV:   8    -0.406021288793E+03   -0.32775E-04   -0.12890E-04  7568   0.960E-02    0.731E-02
DAV:   9    -0.406021314334E+03   -0.25540E-04   -0.55544E-05  7544   0.851E-02    0.176E-02
DAV:  10    -0.406021317005E+03   -0.26719E-05   -0.10689E-05  4400   0.336E-02
   1 F= -.40602132E+03 E0= -.40602132E+03  d E =-.526048E-29

Ba4SiGeO8, as DFT relaxed it:
P21/c; a 10.287, b 5.873, c 15.060, α 90.0, β 90.1, γ 90.0
Ba 4e 0.809 0.753 0.497
Ba 4e 0.302 0.263 0.253
Ba 4e 0.411 0.746 0.576
Ba 4e 0.918 0.238 0.669
Si 4e 0.081 0.743 0.614
Ge 4e 0.580 0.252 0.640
O 4e 0.932 0.726 0.655
O 4e 0.424 0.217 0.591
O 4e 0.143 0.979 0.653
O 4e 0.840 0.478 0.348
O 4e 0.677 0.022 0.606
O 4e 0.358 0.497 0.408
O 4e 0.083 0.746 0.506
O 4e 0.576 0.221 0.256
Ba has 4 to 9 O at 2.54–3.15 Å; Si has 4 O at 1.63–1.65 Å; Ge has 4 O at 1.75–1.78 Å.

The relaxation of Ba4SiGeO8 on the coarser k-mesh, printed by the script:
step   energy/eV  volume/Å³  force/(eV/Å)  pressure/GPa  cycles
   1  -881.22682    904.699        0.3134         1.093      10
   2   -881.2697    909.841        0.0387        -0.014      12

VASP's OSZICAR for Ba4SiGeO8, on the final 4×3×2 k-mesh:
       N       E                     dE             d eps       ncg     rms          rms(c)
DAV:   1    -0.881626469218E+03   -0.88163E+03   -0.14931E+01  9099   0.158E+01    0.570E+00
DAV:   2    -0.881422202975E+03    0.20427E+00   -0.12392E+00 11205   0.646E+00    0.399E+00
DAV:   3    -0.881403494169E+03    0.18709E-01   -0.63153E-01 10404   0.251E+00    0.166E+00
DAV:   4    -0.881385542945E+03    0.17951E-01   -0.30891E-01 10413   0.219E+00    0.115E+00
DAV:   5    -0.881379694926E+03    0.58480E-02   -0.39207E-02 10467   0.792E-01    0.242E-01
DAV:   6    -0.881379695492E+03   -0.56545E-06   -0.22298E-03 10800   0.213E-01    0.111E-01
DAV:   7    -0.881379765548E+03   -0.70056E-04   -0.25407E-04 10845   0.623E-02    0.737E-02
DAV:   8    -0.881379828335E+03   -0.62788E-04   -0.28177E-05  5661   0.322E-02    0.216E-02
DAV:   9    -0.881379824802E+03    0.35335E-05   -0.55834E-05  6570   0.354E-02
   1 F= -.88137982E+03 E0= -.88137982E+03  d E =-.212115E-20

Ba5ZrTiSiGePbO15, as DFT relaxed it:
P1; a 8.997, b 10.091, c 10.113, α 78.8, β 63.7, γ 63.7
Ba 0.296 0.706 0.132
Ba 0.186 0.499 0.503
Ba 0.125 0.303 0.859
Ba 0.056 0.088 0.301
Ba 0.928 0.863 0.704
Ba 0.852 0.701 0.081
Ba 0.777 0.499 0.506
Ba 0.644 0.301 0.913
Ba 0.491 0.137 0.302
Ba 0.433 0.919 0.702
Zr 0.309 0.601 0.803
Zr 0.612 0.198 0.604
Ti 0.966 0.999 0.997
Ti 0.466 0.003 0.997
Si 0.048 0.152 0.633
Si 0.701 0.635 0.845
Ge 0.840 0.844 0.372
Ge 0.185 0.374 0.154
Pb 0.712 0.398 0.198
Pb 0.405 0.805 0.401
O 0.246 0.508 0.030
O 0.392 0.710 0.612
O 0.500 0.392 0.714
O 0.107 0.588 0.792
O 0.530 0.613 0.844
O 0.142 0.805 0.925
O 0.057 0.073 0.791
O 0.144 0.343 0.338
O 0.234 0.045 0.503
O 0.876 0.150 0.615
O 0.400 0.209 0.586
O 0.003 0.323 0.650
O 0.828 0.651 0.675
O 0.933 0.929 0.202
O 0.985 0.659 0.342
O 0.625 0.855 0.399
O 0.177 0.792 0.413
O 0.777 0.969 0.506
O 0.719 0.285 0.399
O 0.778 0.506 0.953
O 0.870 0.198 0.066
O 0.468 0.417 0.209
O 0.986 0.392 0.140
O 0.624 0.604 0.292
O 0.442 0.929 0.195
O 0.568 0.072 0.803
O 0.626 0.794 0.924
O 0.266 0.007 0.999
O 0.771 0.996 0.998
O 0.368 0.205 0.071
Ba has 8 to 11 O at 2.61–3.32 Å; Zr has 6 O at 1.94–2.26 Å; Ti has 5 O at 1.76–2.01 Å, not counting any longer bonds; Si has 4 O at 1.61–1.66 Å; Ge has 4 O at 1.73–1.79 Å; Pb has 6 O at 2.06–2.42 Å.

The relaxation of Ba5ZrTiSiGePbO15 on the coarser k-mesh, printed by the script:
step   energy/eV  volume/Å³  force/(eV/Å)  pressure/GPa  cycles
   1  -828.07684    731.495        0.3954         1.657      10
   2   -828.0523    743.677        0.4014         0.434      15
   3  -828.13863    739.911        0.1121        -0.509      13
   4  -828.14609    736.883        0.0802        -0.065      12
   5  -828.15399    737.418          0.02         0.086      16
   6  -828.15382    738.081        0.0109         -0.12      23

VASP's OSZICAR for Ba5ZrTiSiGePbO15, on the final 3×3×3 k-mesh:
       N       E                     dE             d eps       ncg     rms          rms(c)
DAV:   1    -0.828771311523E+03   -0.82877E+03   -0.16189E+01 12270   0.219E+01    0.712E+00
DAV:   2    -0.828421756670E+03    0.34955E+00   -0.27430E+00 14055   0.170E+01    0.511E+00
DAV:   3    -0.828164462274E+03    0.25729E+00   -0.40686E-01 12510   0.518E+00    0.298E+00
DAV:   4    -0.828191522112E+03   -0.27060E-01   -0.36143E-01 13455   0.300E+00    0.141E+00
DAV:   5    -0.828157284122E+03    0.34238E-01   -0.64332E-02 12975   0.185E+00    0.470E-01
DAV:   6    -0.828156403707E+03    0.88041E-03   -0.36580E-02 12975   0.656E-01    0.172E-01
DAV:   7    -0.828156394902E+03    0.88051E-05   -0.28238E-03 13290   0.278E-01    0.124E-01
DAV:   8    -0.828156249513E+03    0.14539E-03   -0.55293E-04 12210   0.136E-01    0.574E-02
DAV:   9    -0.828156256639E+03   -0.71269E-05   -0.13842E-04 10410   0.561E-02
   1 F= -.82815626E+03 E0= -.82815626E+03  d E =-.120630E-49

Ba6ZrTiSiGe2PbO18, as DFT relaxed it:
P1; a 10.108, b 10.136, c 10.172, α 100.2, β 119.3, γ 100.2
Ba 0.564 0.146 0.216
Ba 0.727 0.607 0.056
Ba 0.932 0.369 0.264
Ba 0.127 0.886 0.136
Ba 0.868 0.146 0.890
Ba 0.029 0.616 0.688
Ba 0.284 0.376 0.960
Ba 0.471 0.889 0.797
Ba 0.192 0.111 0.508
Ba 0.340 0.622 0.356
Ba 0.630 0.364 0.623
Ba 0.805 0.878 0.452
Zr 0.420 0.754 0.081
Zr 0.326 0.490 0.662
Ti 0.919 0.246 0.575
Ti 0.240 0.254 0.247
Si 0.534 0.239 0.849
Si 0.010 0.539 0.972
Ge 0.616 0.506 0.325
Ge 0.109 0.752 0.459
Ge 0.527 0.005 0.488
Ge 0.815 0.974 0.144
Pb 0.180 0.015 0.845
Pb 0.741 0.751 0.737
O 0.739 0.106 0.075
O 0.523 0.623 0.218
O 0.146 0.358 0.136
O 0.941 0.895 0.272
O 0.718 0.334 0.959
O 0.238 0.840 0.415
O 0.424 0.153 0.905
O 0.914 0.649 0.369
O 0.248 0.133 0.074
O 0.012 0.568 0.135
O 0.647 0.410 0.190
O 0.468 0.883 0.298
O 0.057 0.143 0.724
O 0.884 0.620 0.865
O 0.439 0.352 0.775
O 0.298 0.875 0.952
O 0.121 0.381 0.639
O 0.631 0.872 0.129
O 0.724 0.120 0.564
O 0.193 0.628 0.024
O 0.522 0.119 0.708
O 0.388 0.619 0.883
O 0.960 0.391 0.840
O 0.784 0.868 0.958
O 0.400 0.107 0.401
O 0.213 0.631 0.551
O 0.807 0.363 0.496
O 0.584 0.881 0.602
O 0.466 0.384 0.324
O 0.947 0.884 0.780
O 0.063 0.122 0.206
O 0.537 0.611 0.689
O 0.883 0.133 0.399
O 0.728 0.626 0.521
O 0.279 0.363 0.453
O 0.139 0.884 0.624
Ba has 11 or 12 O at 2.65–3.26 Å; Zr has 6 O at 2.03–2.15 Å; Ti has 5 O at 1.74–2.09 Å, not counting any longer bonds; Si has 4 O at 1.61–1.68 Å; Ge has 4 O at 1.73–1.87 Å; Pb has 6 O at 2.06–2.34 Å.

The relaxation of Ba6ZrTiSiGe2PbO18 on the coarser k-mesh, printed by the script:
step   energy/eV  volume/Å³  force/(eV/Å)  pressure/GPa  cycles
   1  -968.58379    845.692        0.4912         1.849       9
   2  -968.55191    862.717        0.4698         0.298      18
   3  -968.69309    852.262        0.0882        -0.186       5
   4  -968.69637    851.491        0.0356         0.285      13
   5  -968.69504    852.414        0.0367         0.172      20
   6   -968.6938    853.823        0.0524        -0.307      19
   7  -968.69556    852.041        0.0282        -0.191      15
   8  -968.69716    851.673        0.0199        -0.195      14
   9  -968.69704    850.095        0.0169         0.215      12
  10  -968.69777     851.05        0.0051         0.019      14

VASP's OSZICAR for Ba6ZrTiSiGe2PbO18, on the final 3×3×3 k-mesh:
       N       E                     dE             d eps       ncg     rms          rms(c)
DAV:   1    -0.968938556226E+03   -0.96894E+03   -0.15586E+01 14580   0.181E+01    0.487E+00
DAV:   2    -0.968748821929E+03    0.18973E+00   -0.14863E+00 17115   0.876E+00    0.346E+00
DAV:   3    -0.968706076365E+03    0.42746E-01   -0.22147E-01 16470   0.314E+00    0.223E+00
DAV:   4    -0.968698931245E+03    0.71451E-02   -0.86551E-02 15900   0.127E+00    0.632E-01
DAV:   5    -0.968698368923E+03    0.56232E-03   -0.18564E-02 16650   0.767E-01    0.225E-01
DAV:   6    -0.968698474821E+03   -0.10590E-03   -0.21187E-03 16665   0.223E-01    0.127E-01
DAV:   7    -0.968698493496E+03   -0.18675E-04   -0.50737E-04 16305   0.117E-01    0.566E-02
DAV:   8    -0.968698500599E+03   -0.71036E-05   -0.71007E-05  9915   0.554E-02
   1 F= -.96869850E+03 E0= -.96869850E+03  d E =-.216532E-30
